# Phonons of F1-1 in DFT: KRbNb3TlO9

Calculated with VASP (r²SCAN+rVV10) and phonopy.

## The displacements

| Run | Atom | Displacement (Å) | Energy above the undisplaced cell (meV) | Restoring force over displacement (eV/Å²) | Electronic steps |
| --- | --- | --- | --- | --- | --- |
| 1 | O 1 | −0.0091 −0.0178 0.0000 | 1.62 | 9.301 | 13 |
| 2 | O 1 | 0.0020 0.0000 −0.0199 | 0.74 | 6.074 | 13 |
| 3 | O 5 | −0.0091 −0.0178 0.0000 | 3.74 | 19.732 | 13 |
| 4 | O 5 | 0.0020 0.0000 −0.0199 | 0.91 | 5.622 | 13 |
| 5 | O 9 | −0.0091 −0.0178 0.0000 | 0.60 | 3.639 | 13 |
| 6 | O 9 | 0.0020 0.0000 −0.0199 | 5.10 | 24.459 | 13 |
| 7 | O 13 | −0.0091 −0.0178 0.0000 | 2.05 | 10.036 | 13 |
| 8 | O 13 | 0.0020 0.0000 −0.0199 | 1.31 | 6.025 | 13 |
| 9 | O 17 | −0.0091 −0.0178 0.0000 | 0.76 | 4.234 | 13 |
| 10 | O 17 | 0.0020 0.0000 −0.0199 | 6.14 | 32.002 | 13 |
| 11 | O 21 | −0.0091 −0.0178 0.0000 | 3.58 | 18.220 | 13 |
| 12 | O 21 | 0.0020 0.0000 −0.0199 | 1.87 | 10.211 | 13 |
| 13 | O 25 | −0.0091 −0.0178 0.0000 | 1.89 | 10.674 | 13 |
| 14 | O 25 | 0.0020 0.0000 −0.0199 | 1.19 | 6.069 | 13 |
| 15 | O 29 | −0.0091 −0.0178 0.0000 | 3.75 | 19.259 | 13 |
| 16 | O 29 | 0.0020 0.0000 −0.0199 | 1.88 | 8.170 | 13 |
| 17 | O 33 | −0.0091 −0.0178 0.0000 | 0.96 | 5.402 | 13 |
| 18 | O 33 | 0.0020 0.0000 −0.0199 | 5.58 | 27.325 | 13 |
| 19 | K 37 | −0.0091 −0.0178 0.0000 | 0.82 | 4.651 | 13 |
| 20 | K 37 | 0.0020 0.0000 −0.0199 | 0.81 | 4.341 | 13 |
| 21 | Rb 41 | −0.0091 −0.0178 0.0000 | 0.57 | 3.323 | 13 |
| 22 | Rb 41 | 0.0020 0.0000 −0.0199 | 0.42 | 2.530 | 13 |
| 23 | Nb 45 | −0.0091 −0.0178 0.0000 | 5.18 | 25.429 | 13 |
| 24 | Nb 45 | 0.0020 0.0000 −0.0199 | 7.28 | 34.765 | 13 |
| 25 | Nb 49 | −0.0091 −0.0178 0.0000 | 4.88 | 25.992 | 13 |
| 26 | Nb 49 | 0.0020 0.0000 −0.0199 | 8.25 | 40.319 | 13 |
| 27 | Nb 53 | −0.0091 −0.0178 0.0000 | 5.55 | 27.147 | 13 |
| 28 | Nb 53 | 0.0020 0.0000 −0.0199 | 6.97 | 37.391 | 13 |
| 29 | Tl 57 | −0.0091 −0.0178 0.0000 | 0.42 | 2.590 | 14 |
| 30 | Tl 57 | 0.0020 0.0000 −0.0199 | 0.62 | 2.652 | 13 |
| 31 | O 1 | 0.0091 0.0178 −0.0000 | 1.91 | 9.395 | 13 |
| 32 | O 1 | −0.0020 0.0000 0.0199 | 1.65 | 6.132 | 13 |
| 33 | O 5 | 0.0091 0.0178 −0.0000 | 3.89 | 19.501 | 13 |
| 34 | O 5 | −0.0020 0.0000 0.0199 | 1.30 | 5.740 | 13 |
| 35 | O 9 | 0.0091 0.0178 −0.0000 | 0.66 | 3.708 | 13 |
| 36 | O 9 | −0.0020 0.0000 0.0199 | 5.08 | 26.854 | 13 |
| 37 | O 13 | 0.0091 0.0178 −0.0000 | 1.75 | 10.041 | 13 |
| 38 | O 13 | −0.0020 0.0000 0.0199 | 1.00 | 5.917 | 13 |
| 39 | O 17 | 0.0091 0.0178 −0.0000 | 0.70 | 4.150 | 13 |
| 40 | O 17 | −0.0020 0.0000 0.0199 | 5.97 | 28.920 | 13 |
| 41 | O 21 | 0.0091 0.0178 −0.0000 | 3.57 | 18.534 | 13 |
| 42 | O 21 | −0.0020 0.0000 0.0199 | 2.04 | 9.717 | 13 |
| 43 | O 25 | 0.0091 0.0178 −0.0000 | 2.16 | 10.674 | 13 |
| 44 | O 25 | −0.0020 0.0000 0.0199 | 1.19 | 6.193 | 13 |
| 45 | O 29 | 0.0091 0.0178 −0.0000 | 3.68 | 18.918 | 13 |
| 46 | O 29 | −0.0020 0.0000 0.0199 | 1.39 | 8.543 | 13 |
| 47 | O 33 | 0.0091 0.0178 −0.0000 | 1.00 | 5.474 | 13 |
| 48 | O 33 | −0.0020 0.0000 0.0199 | 5.66 | 29.319 | 13 |
| 49 | K 37 | 0.0091 0.0178 −0.0000 | 0.83 | 4.648 | 13 |
| 50 | K 37 | −0.0020 0.0000 0.0199 | 0.84 | 4.260 | 13 |
| 51 | Rb 41 | 0.0091 0.0178 −0.0000 | 0.55 | 3.355 | 13 |
| 52 | Rb 41 | −0.0020 0.0000 0.0199 | 0.54 | 2.632 | 13 |
| 53 | Nb 45 | 0.0091 0.0178 −0.0000 | 4.78 | 25.438 | 13 |
| 54 | Nb 45 | −0.0020 0.0000 0.0199 | 6.01 | 32.138 | 13 |
| 55 | Nb 49 | 0.0091 0.0178 −0.0000 | 5.28 | 25.884 | 13 |
| 56 | Nb 49 | −0.0020 0.0000 0.0199 | 8.43 | 43.480 | 13 |
| 57 | Nb 53 | 0.0091 0.0178 −0.0000 | 5.12 | 27.317 | 13 |
| 58 | Nb 53 | −0.0020 0.0000 0.0199 | 7.43 | 34.935 | 13 |
| 59 | Tl 57 | 0.0091 0.0178 −0.0000 | 0.40 | 2.529 | 13 |
| 60 | Tl 57 | −0.0020 0.0000 0.0199 | 0.39 | 2.787 | 13 |

## The run that the report quotes

```
DAV:   7    -0.983229973144E+03    0.37498E-03   -0.14303E-02  8888   0.478E-01    0.106E+00
DAV:   8    -0.983229229858E+03    0.74329E-03   -0.44238E-03  9032   0.339E-01    0.547E-01
DAV:   9    -0.983229307411E+03   -0.77553E-04   -0.17295E-03  9488   0.138E-01    0.639E-01
DAV:  10    -0.983229201401E+03    0.10601E-03   -0.33472E-04  9632   0.690E-02    0.289E-01
DAV:  11    -0.983229166337E+03    0.35064E-04   -0.26687E-04  9272   0.628E-02    0.103E-01
DAV:  12    -0.983229169722E+03   -0.33855E-05   -0.40213E-05  9192   0.267E-02    0.339E-02
DAV:  13    -0.983229168161E+03    0.15618E-05   -0.13364E-05  6960   0.218E-02
   1 F= -.98322917E+03 E0= -.98322917E+03  d E =-.939340E-92
```

```
  FREE ENERGIE OF THE ION-ELECTRON SYSTEM (eV)
  ---------------------------------------------------
  free  energy   TOTEN  =      -983.22916816 eV

  energy  without entropy=     -983.22916816  energy(sigma->0) =     -983.22916816
 POSITION                                       TOTAL-FORCE (eV/Angst)
 -----------------------------------------------------------------------------------
      0.15829     -1.96971     -1.74629        -0.013277      0.001750     -0.032478
      0.15829     -5.90913     -1.74629        -0.013449     -0.000012     -0.031147
      4.20984     -1.96971     -1.75591        -0.013449      0.000012     -0.031147
      4.20984     -5.90913     -1.75591        -0.013277     -0.001750     -0.032478
      6.25747      0.00000     -1.70795        -0.007857     -0.000000     -0.019633
     -1.84563     -3.93942     -1.68871        -0.009833     -0.001363     -0.016691
      2.20592      0.00000     -1.69833        -0.011025     -0.000000     -0.017124
      2.20592     -3.93942     -1.69833        -0.009833      0.001363     -0.016691
      6.22967     -1.96971     -3.73956         0.000222      0.002290     -0.006394
     -1.87343     -5.90913     -3.72032        -0.003630     -0.001785     -0.003401
      2.17812     -1.96971     -3.72994        -0.003630      0.001785     -0.003401
      2.17812     -5.90913     -3.72994         0.000222     -0.002290     -0.006394
      5.82557      0.00000     -9.03420         0.053766     -0.000000      0.044935
      5.82557     -3.93942     -9.03420         0.016175      0.000156      0.017240
      1.77402      0.00000     -9.02459        -0.028810     -0.000000      0.078646
      1.77402     -3.93942     -9.02459         0.016175     -0.000156      0.017240
      7.88277      0.00000     -7.17451        -0.038226     -0.000000      0.549594
     -0.22033     -3.93942     -7.15527         0.000026     -0.000209      0.016066
      3.83122      0.00000     -7.16489         0.005998     -0.000000      0.007342
      3.83122     -3.93942     -7.16489         0.000026      0.000209      0.016066
      7.80039     -1.96971     -9.41491         0.006317      0.021196      0.060473
     -0.30271     -5.90913     -9.39567         0.006031     -0.008056      0.004523
      3.74884     -1.96971     -9.40529         0.006031      0.008056      0.004523
      3.74884     -5.90913     -9.40529         0.006317     -0.021196      0.060473
      5.62071     -1.96971    -11.54316        -0.030397     -0.006369     -0.002710
      5.62071     -5.90913    -11.54316        -0.000309      0.006974     -0.003686
      1.56916     -1.96971    -11.53354        -0.000309     -0.006974     -0.003686
      1.56916     -5.90913    -11.53354        -0.030397      0.006369     -0.002710
      7.68553      0.00000    -11.22277        -0.010777     -0.000000     -0.000924
     -0.41757     -3.93942    -11.20353         0.003464     -0.010987      0.024573
      3.63398      0.00000    -11.21315         0.004609     -0.000000      0.022111
      3.63398     -3.93942    -11.21315         0.003464      0.010987      0.024573
      7.61439     -1.96971    -13.41705        -0.002061     -0.005993     -0.022542
     -0.48871     -5.90913    -13.39781        -0.002574     -0.000063     -0.011495
      3.56284     -1.96971    -13.40743        -0.002574      0.000063     -0.011495
      3.56284     -5.90913    -13.40743        -0.002061      0.005993     -0.022542
      5.49184      0.00000    -13.53796         0.003037     -0.000000      0.005240
      5.49184     -3.93942    -13.53796        -0.000626      0.000197      0.002184
      1.44029      0.00000    -13.52834        -0.004883     -0.000000      0.006980
      1.44029     -3.93942    -13.52834        -0.000626     -0.000197      0.002184
      5.93561     -1.96971     -6.66072        -0.015860     -0.018366      0.005856
     -2.16749     -5.90913     -6.64149         0.017720      0.015819      0.004204
      1.88406     -1.96971     -6.65110         0.017720     -0.015819      0.004204
      1.88406     -5.90913     -6.65110        -0.015860      0.018366      0.005856
      6.08823     -1.96971     -1.90048         0.017522     -0.000602      0.055704
     -2.01487     -5.90913     -1.88124         0.021280      0.001985      0.047210
      2.03668     -1.96971     -1.89086         0.021280     -0.001985      0.047210
      2.03668     -5.90913     -1.89086         0.017522      0.000602      0.055704
      8.05826      0.00000     -8.95909         0.037155     -0.000000     -0.863631
     -0.04286     -3.93942     -8.95976        -0.022904      0.015769     -0.029952
      4.00869      0.00000     -8.96938        -0.068899     -0.000000     -0.029974
      4.00869     -3.93942     -8.96938        -0.022904     -0.015769     -0.029952
      7.42804     -1.96971    -11.56550         0.043693      0.102471      0.019822
     -0.67506     -5.90913    -11.54627         0.016710      0.001262     -0.017540
      3.37649     -1.96971    -11.55588         0.016710     -0.001262     -0.017540
      3.37649     -5.90913    -11.55588         0.043693     -0.102471      0.019822
      8.05911      0.00000     -4.03869        -0.001447     -0.000000      0.027878
     -0.04399     -3.93942     -4.01945        -0.000349     -0.000788      0.009400
      4.00756      0.00000     -4.02907        -0.000423     -0.000000      0.010118
      4.00756     -3.93942     -4.02907        -0.000349      0.000788      0.009400
 -----------------------------------------------------------------------------------
    total drift:                                0.000625     -0.000166      0.006592
```

## Frequencies at the wave vectors that the supercell holds, in THz

(0.500, 0.000, 0.000): 1.22 1.36 1.66 2.38 2.72 2.89 3.71 3.81 3.94 4.07 4.17 4.59 4.76 4.90 5.29 6.15 7.03 7.04 7.34 7.55 7.59 7.76 8.17 8.36 9.38 9.41 9.57 9.65 10.13 10.28 11.00 11.43 11.56 12.23 12.70 13.49 16.29 18.51 19.23 19.56 20.27 20.43 24.05 24.22 25.65

(0.250, 0.500, 0.000): 1.31 1.45 1.54 2.38 2.80 2.84 3.76 4.12 4.15 4.41 4.72 4.81 4.97 5.08 5.38 5.51 5.96 6.19 6.31 6.60 7.22 7.63 7.81 8.28 8.38 8.78 9.24 10.15 10.41 10.93 10.97 11.72 12.09 12.31 12.65 12.83 16.58 17.11 18.38 19.65 20.64 22.30 26.16 26.86 27.79
